# Inelastic neutron scattering: NaCr3Cl8O, polymorph S39

The nominal charges in NaCr3Cl8O are Na +1, Cr +3, Cl -1 and O -2.

Inelastic neutron scattering of polymorph S39: peaks of a powder's coherent one-phonon spectrum at 20 K, from the learned potential's phonons, averaged over Q from 2 to 10 1/Å
A peak is a bin, 1.05 meV wide, that stands over three combined standard errors above the dip between it and any higher one. The search starts after the first bin that lies wholly above 0.1 THz, and at most the ten highest are listed.
| Energy (meV) | THz | S (fm² per meV and atom) | Standard error of S over ten batches of directions |
| --- | --- | --- | --- |
| 6.8 | 1.65 | 0.3067 | ±0.0123 |
| 14.2 | 3.42 | 0.2712 | ±0.0060 |
| 17.3 | 4.18 | 0.3050 | ±0.0042 |
| 22.5 | 5.45 | 0.1489 | ±0.0049 |
| 24.6 | 5.96 | 0.0985 | ±0.0023 |
| 32.0 | 7.73 | 0.1797 | ±0.0027 |
| 37.2 | 9.00 | 0.1029 | ±0.0012 |
| 40.4 | 9.76 | 0.0571 | ±0.0010 |
| 44.6 | 10.78 | 0.0328 | ±0.0012 |
| 46.7 | 11.28 | 0.0423 | ±0.0015 |

Limits and warnings
The bars cover the sampling alone. Incoherent scattering, absorption, scattering by several phonons and the modes' widths are left out, as is which Q and E an instrument can reach.
For Na in S39 57% of the rms force isn't harmonic at 600 K, so that element's motion is rough from there.
No separate long-range electric term is added to the phonons, so the splitting of longitudinal from transverse optical modes is missing at Γ and rough near it.
The potential has no spins, and magnetic scattering is left out.

Wall time and hardware
The phonons, the pair distributions and the neutron spectra together, in the learned potential, for S39 (26 atoms in the cell): 9 s on one H100 and 20 CPU cores, both shared with up to five other calculations.
